# A search under pressure: Ba3Ta4Ga13

DFT here is VASP in r²SCAN+rVV10.

P1 at 15 GPa, as DFT relaxed it:
Cm; a 11.698, b 3.798, c 16.595, α 90.0, β 105.6, γ 90.0
Ba 2a 0.850 0.000 0.671
Ba 2a 0.105 0.000 0.313
Ba 2a 0.055 0.000 0.572
Ta 2a 0.873 0.000 0.112
Ta 2a 0.682 0.500 0.112
Ta 2a 0.092 0.000 0.879
Ta 2a 0.286 0.500 0.882
Ga 2a 0.892 0.500 0.236
Ga 2a 0.756 0.000 0.232
Ga 2a 0.074 0.500 0.751
Ga 2a 0.212 0.000 0.761
Ga 2a 0.824 0.500 0.503
Ga 2a 0.829 0.000 0.389
Ga 2a 0.184 0.500 0.476
Ga 2a 0.964 0.500 0.402
Ga 2a 0.151 0.500 0.996
Ga 2a 0.315 0.000 0.997
Ga 2a 0.484 0.500 0.996
Ga 2a 0.928 0.500 0.847
Ga 2a 0.038 0.500 0.141
Ba has 12 to 18 neighbours at 3.12–4.49 Å; Ta has 12 neighbours at 2.57–3.84 Å; Ga has 4 to 11 neighbours at 2.44–3.81 Å, not counting longer bonds.

VASP's OSZICAR for P1 at 15 GPa, and the stress from its OUTCAR, to which the script adds a correction for the finite basis (the Pulay stress):
       N       E                     dE             d eps       ncg     rms          rms(c)
DAV:   1    -0.432257661768E+03   -0.43226E+03   -0.27992E-04 22930   0.528E-02    0.150E-01
DAV:   2    -0.432257663930E+03   -0.21615E-05   -0.13885E-04 17515   0.134E-01    0.145E-01
DAV:   3    -0.432257658477E+03    0.54528E-05   -0.10143E-04 16250   0.115E-01    0.141E-01
DAV:   4    -0.432257690218E+03   -0.31741E-04   -0.20216E-04 16370   0.196E-01    0.408E-02
DAV:   5    -0.432257648831E+03    0.41386E-04   -0.29874E-04 16620   0.218E-01    0.148E-02
DAV:   6    -0.432257645729E+03    0.31025E-05   -0.22718E-05 13930   0.508E-02
   1 F= -.43225765E+03 E0= -.43224704E+03  d E =-.212125E-01
  in kB     142.42372   142.69553   142.46452     0.00000     0.00000    -0.02502
  external pressure =      142.53 kB  Pullay stress =        0.00 kB

P2 at 15 GPa, as DFT relaxed it:
Cm; a 11.431, b 3.797, c 16.643, α 90.0, β 101.2, γ 90.0
Ba 2a 0.003 0.000 0.587
Ba 2a 0.782 0.000 0.332
Ba 2a 0.281 0.000 0.684
Ta 2a 0.879 0.000 0.137
Ta 2a 0.180 0.000 0.888
Ta 2a 0.994 0.500 0.898
Ta 2a 0.567 0.000 0.128
Ga 2a 0.109 0.500 0.761
Ga 2a 0.980 0.000 0.775
Ga 2a 0.946 0.500 0.257
Ga 2a 0.079 0.000 0.250
Ga 2a 0.808 0.500 0.490
Ga 2a 0.188 0.500 0.518
Ga 2a 0.105 0.000 0.404
Ga 2a 0.529 0.500 0.013
Ga 2a 0.703 0.000 0.008
Ga 2a 0.856 0.500 0.017
Ga 2a 0.325 0.500 0.859
Ga 2a 0.982 0.500 0.420
Ga 2a 0.732 0.500 0.161
Ba has 12 to 18 neighbours at 3.10–4.51 Å; Ta has 12 neighbours at 2.62–3.91 Å; Ga has 6 to 11 neighbours at 2.42–3.72 Å.

VASP's OSZICAR for P2 at 15 GPa, and the stress from its OUTCAR, to which the script adds a correction for the finite basis (the Pulay stress):
       N       E                     dE             d eps       ncg     rms          rms(c)
DAV:   1    -0.431870475615E+03   -0.43187E+03   -0.11291E-03 22070   0.104E-01    0.261E-01
DAV:   2    -0.431870496365E+03   -0.20750E-04   -0.47649E-04 18290   0.231E-01    0.256E-01
DAV:   3    -0.431870461982E+03    0.34383E-04   -0.35163E-04 17940   0.200E-01    0.248E-01
DAV:   4    -0.431870441321E+03    0.20661E-04   -0.25967E-05 18710   0.375E-02    0.183E-01
DAV:   5    -0.431870370228E+03    0.71092E-04   -0.82944E-05 18780   0.986E-02    0.502E-02
DAV:   6    -0.431870372490E+03   -0.22618E-05   -0.14148E-05 15340   0.258E-02
   1 F= -.43187037E+03 E0= -.43185567E+03  d E =-.294022E-01
  in kB     144.90426   139.55631   142.53260    -0.00000     0.00000     0.61863
  external pressure =      142.33 kB  Pullay stress =        0.00 kB

BaGa4 at 15 GPa, as DFT relaxed it:
I4/mmm; a 4.251, b 4.251, c 10.233, α 90.0, β 90.0, γ 90.0
Ba 2a 0.000 0.000 0.000
Ga 4e 0.000 0.000 0.619
Ga 4d 0.500 0.000 0.750
Ba has 20 neighbours at 3.24–4.25 Å; Ga has 8 or 9 neighbours at 2.43–3.33 Å.

VASP's OSZICAR for BaGa4 at 15 GPa, and the stress from its OUTCAR, to which the script adds a correction for the finite basis (the Pulay stress):
       N       E                     dE             d eps       ncg     rms          rms(c)
DAV:   1    -0.731864400047E+02   -0.73186E+02   -0.20928E+00 21216   0.215E+01    0.491E+00
DAV:   2    -0.731757257549E+02    0.10714E-01   -0.45550E-01 20008   0.163E+01    0.456E+00
DAV:   3    -0.731847962557E+02   -0.90705E-02   -0.16685E-01 22816   0.694E+00    0.495E+00
DAV:   4    -0.731836829260E+02    0.11133E-02   -0.51697E-02 22224   0.226E+00    0.698E+00
DAV:   5    -0.731946649324E+02   -0.10982E-01   -0.35269E-02 20568   0.539E+00    0.224E+00
DAV:   6    -0.731935565199E+02    0.11084E-02   -0.57715E-03 20332   0.115E+00    0.112E+00
DAV:   7    -0.731932820799E+02    0.27444E-03   -0.90006E-04 25176   0.875E-01    0.935E-01
DAV:   8    -0.731928547802E+02    0.42730E-03   -0.16753E-03 21220   0.169E+00    0.147E-01
DAV:   9    -0.731930688897E+02   -0.21411E-03   -0.62417E-04 21172   0.815E-01    0.566E-01
DAV:  10    -0.731929661417E+02    0.10275E-03   -0.22048E-04 18368   0.264E-01    0.290E-01
DAV:  11    -0.731929733607E+02   -0.72191E-05   -0.70751E-05 25372   0.962E-02    0.232E-01
DAV:  12    -0.731929577630E+02    0.15598E-04   -0.89199E-06 19008   0.568E-02    0.155E-01
DAV:  13    -0.731929349772E+02    0.22786E-04   -0.16812E-05 20476   0.116E-01    0.172E-02
DAV:  14    -0.731929306597E+02    0.43175E-05   -0.53610E-06 17752   0.497E-02    0.143E-02
DAV:  15    -0.731929332024E+02   -0.25427E-05   -0.18212E-06 12984   0.207E-02    0.669E-03
DAV:  16    -0.731929335656E+02   -0.36316E-06   -0.68313E-07 12044   0.260E-02
   1 F= -.73192934E+02 E0= -.73191381E+02  d E =-.310566E-02
  in kB     146.83176   146.83176   134.78670     0.00000     0.00000     0.00000
  external pressure =      142.82 kB  Pullay stress =        0.00 kB

BaGa2 at 15 GPa, as DFT relaxed it:
Imma; a 4.538, b 7.797, c 6.878, α 90.0, β 90.0, γ 90.0
Ba 4e 0.000 0.750 0.416
Ga 8h 0.000 0.082 0.157
Ba has 12 neighbours at 3.10–4.07 Å; Ga has 10 neighbours at 2.51–3.48 Å.

VASP's OSZICAR for BaGa2 at 15 GPa, and the stress from its OUTCAR, to which the script adds a correction for the finite basis (the Pulay stress):
       N       E                     dE             d eps       ncg     rms          rms(c)
DAV:   1    -0.100888486982E+03   -0.10089E+03   -0.26286E+00 17712   0.142E+01    0.334E+00
DAV:   2    -0.100864637536E+03    0.23849E-01   -0.60100E-01 18735   0.104E+01    0.493E+00
DAV:   3    -0.100873511691E+03   -0.88742E-02   -0.83659E-02 23384   0.179E+00    0.605E+00
DAV:   4    -0.100873217296E+03    0.29439E-03   -0.20425E-02 22947   0.135E+00    0.627E+00
DAV:   5    -0.100880975748E+03   -0.77585E-02   -0.25283E-02 21800   0.108E+00    0.648E+00
DAV:   6    -0.100879794730E+03    0.11810E-02   -0.49804E-03 20316   0.546E-01    0.623E+00
DAV:   7    -0.100880293378E+03   -0.49865E-03   -0.21958E-03 23936   0.217E-01    0.634E+00
DAV:   8    -0.100880579920E+03   -0.28654E-03   -0.26537E-04 23062   0.111E-01    0.634E+00
DAV:   9    -0.100881083780E+03   -0.50386E-03   -0.16829E-04 19528   0.665E-02    0.627E+00
DAV:  10    -0.100886693679E+03   -0.56099E-02   -0.13581E-02 24266   0.249E-01    0.478E+00
DAV:  11    -0.100884682765E+03    0.20109E-02   -0.19271E-03 21501   0.235E-01    0.591E+00
DAV:  12    -0.100885940834E+03   -0.12581E-02   -0.43249E-04 20502   0.112E-01    0.519E+00
DAV:  13    -0.100886488414E+03   -0.54758E-03   -0.12051E-03 22107   0.917E-02    0.464E+00
DAV:  14    -0.100883422890E+03    0.30655E-02   -0.28479E-03 20956   0.249E-01    0.927E-01
DAV:  15    -0.100883497451E+03   -0.74560E-04   -0.52875E-04 21744   0.147E-01    0.872E-01
DAV:  16    -0.100883063610E+03    0.43384E-03   -0.37277E-04 21435   0.156E-01    0.582E-01
DAV:  17    -0.100883015493E+03    0.48118E-04   -0.17351E-03 22774   0.195E-01    0.136E+00
DAV:  18    -0.100882945774E+03    0.69719E-04   -0.35630E-04 20718   0.998E-02    0.719E-01
DAV:  19    -0.100882984802E+03   -0.39029E-04   -0.34183E-04 20491   0.525E-02    0.111E-01
DAV:  20    -0.100882944133E+03    0.40670E-04   -0.71151E-05 15811   0.396E-02    0.471E-01
DAV:  21    -0.100882989413E+03   -0.45281E-04   -0.47318E-05 15888   0.426E-02    0.691E-02
DAV:  22    -0.100882986755E+03    0.26584E-05   -0.15422E-05 15523   0.229E-02    0.537E-02
DAV:  23    -0.100882996585E+03   -0.98297E-05   -0.72308E-06 15997   0.111E-02    0.220E-02
DAV:  24    -0.100882996182E+03    0.40229E-06   -0.83295E-07 11887   0.103E-02
   1 F= -.10088300E+03 E0= -.10088152E+03  d E =-.294517E-02
  in kB     144.63385   142.91176   142.87141     0.00000     0.00000    -0.00000
  external pressure =      143.47 kB  Pullay stress =        0.00 kB

Ta3Ga2 at 15 GPa, as DFT relaxed it:
P4/mbm; a 6.707, b 6.707, c 3.396, α 90.0, β 90.0, γ 90.0
Ta 4h 0.175 0.325 0.500
Ta 2a 0.000 0.000 0.000
Ga 4g 0.125 0.625 0.000
Ta has 14 or 17 neighbours at 2.54–3.50 Å; Ga has 9 neighbours at 2.38–2.66 Å.

VASP's OSZICAR for Ta3Ga2 at 15 GPa, and the stress from its OUTCAR, to which the script adds a correction for the finite basis (the Pulay stress):
       N       E                     dE             d eps       ncg     rms          rms(c)
DAV:   1    -0.351618373157E+03   -0.35162E+03   -0.65529E+00  7032   0.181E+01    0.981E+01
DAV:   2    -0.351513390454E+03    0.10498E+00   -0.14618E+00  9024   0.744E+00    0.576E+01
DAV:   3    -0.351717637489E+03   -0.20425E+00   -0.12389E+00  7440   0.467E+00    0.943E+00
DAV:   4    -0.351502577256E+03    0.21506E+00   -0.98484E-01  7712   0.300E+00    0.174E+00
DAV:   5    -0.351502999980E+03   -0.42272E-03   -0.96107E-02  7776   0.147E+00    0.124E+00
DAV:   6    -0.351504595086E+03   -0.15951E-02   -0.12294E-02  8816   0.325E-01    0.134E+00
DAV:   7    -0.351504437452E+03    0.15763E-03   -0.14075E-03  9336   0.114E-01    0.667E-01
DAV:   8    -0.351504294184E+03    0.14327E-03   -0.53175E-04  8520   0.107E-01    0.141E-01
DAV:   9    -0.351504306156E+03   -0.11972E-04   -0.27935E-05  6776   0.223E-02    0.165E-01
DAV:  10    -0.351504295913E+03    0.10243E-04   -0.58784E-05  7640   0.281E-02    0.323E-01
DAV:  11    -0.351504299077E+03   -0.31641E-05   -0.22194E-05  5968   0.161E-02    0.118E-01
DAV:  12    -0.351504298493E+03    0.58389E-06   -0.13221E-06  4064   0.777E-03
   1 F= -.35150430E+03 E0= -.35149736E+03  d E =-.138841E-01
  in kB     146.19720   146.19720   147.88551     0.00000     0.00000    -0.00000
  external pressure =      146.76 kB  Pullay stress =        0.00 kB
